# Phonons of LiFeBr4 in DFT: Li4Fe2SnBr14

Calculated with VASP (r²SCAN+rVV10) and phonopy.

## The displacements

| Run | Atom | Displacement (Å) | Energy above the undisplaced cell (meV) | Restoring force over displacement (eV/Å²) | Electronic steps |
| --- | --- | --- | --- | --- | --- |
| 1 | Li 1 | 0.0148 0.0134 0.0000 | 0.54 | 0.962 | 25 |
| 2 | Li 1 | −0.0148 0.0134 −0.0000 | 0.49 | 0.511 | 23 |
| 3 | Li 1 | −0.0010 0.0000 0.0200 | 0.70 | 1.575 | 23 |
| 4 | Fe 9 | 0.0148 0.0134 0.0000 | 2.53 | 11.756 | 23 |
| 5 | Fe 9 | −0.0148 0.0134 −0.0000 | 2.71 | 11.357 | 24 |
| 6 | Fe 9 | −0.0010 0.0000 0.0200 | 2.77 | 12.691 | 24 |
| 7 | Br 17 | 0.0148 0.0134 0.0000 | 1.21 | 4.752 | 24 |
| 8 | Br 17 | −0.0148 0.0134 −0.0000 | 1.32 | 5.199 | 24 |
| 9 | Br 17 | −0.0010 0.0000 0.0200 | 1.08 | 3.745 | 24 |
| 10 | Br 25 | 0.0148 0.0134 0.0000 | 0.84 | 2.044 | 23 |
| 11 | Br 25 | −0.0148 0.0134 −0.0000 | 1.73 | 6.724 | 25 |
| 12 | Br 25 | −0.0010 0.0000 0.0200 | 1.16 | 3.843 | 25 |
| 13 | Br 33 | 0.0148 0.0134 0.0000 | 0.73 | 1.597 | 24 |
| 14 | Br 33 | −0.0148 0.0134 −0.0000 | 0.96 | 3.700 | 24 |
| 15 | Br 33 | −0.0010 0.0000 0.0200 | 2.06 | 8.746 | 24 |
| 16 | Br 41 | 0.0148 0.0134 0.0000 | 1.91 | 7.380 | 24 |
| 17 | Br 41 | −0.0148 0.0134 −0.0000 | 0.96 | 3.463 | 24 |
| 18 | Br 41 | −0.0010 0.0000 0.0200 | 0.76 | 1.927 | 25 |
| 19 | Li 1 | −0.0148 −0.0134 −0.0000 | 0.43 | 1.054 | 23 |
| 20 | Li 1 | 0.0148 −0.0134 0.0000 | 0.55 | 1.941 | 24 |
| 21 | Li 1 | 0.0010 0.0000 −0.0200 | 0.52 | 0.712 | 24 |
| 22 | Fe 9 | −0.0148 −0.0134 −0.0000 | 2.89 | 12.104 | 24 |
| 23 | Fe 9 | 0.0148 −0.0134 0.0000 | 2.50 | 11.022 | 24 |
| 24 | Fe 9 | 0.0010 0.0000 −0.0200 | 3.05 | 12.877 | 24 |
| 25 | Br 17 | −0.0148 −0.0134 −0.0000 | 1.40 | 4.850 | 24 |
| 26 | Br 17 | 0.0148 −0.0134 0.0000 | 1.43 | 5.120 | 23 |
| 27 | Br 17 | 0.0010 0.0000 −0.0200 | 1.10 | 3.727 | 24 |
| 28 | Br 25 | −0.0148 −0.0134 −0.0000 | 0.68 | 2.108 | 25 |
| 29 | Br 25 | 0.0148 −0.0134 0.0000 | 1.72 | 7.082 | 24 |
| 30 | Br 25 | 0.0010 0.0000 −0.0200 | 1.07 | 3.848 | 24 |
| 31 | Br 33 | −0.0148 −0.0134 −0.0000 | 0.61 | 1.636 | 25 |
| 32 | Br 33 | 0.0148 −0.0134 0.0000 | 1.21 | 3.714 | 23 |
| 33 | Br 33 | 0.0010 0.0000 −0.0200 | 2.02 | 8.224 | 24 |
| 34 | Br 41 | −0.0148 −0.0134 −0.0000 | 1.65 | 6.997 | 25 |
| 35 | Br 41 | 0.0148 −0.0134 0.0000 | 1.12 | 3.462 | 24 |
| 36 | Br 41 | 0.0010 0.0000 −0.0200 | 0.72 | 1.975 | 24 |

## The run that the report quotes

```
DAV:  18    -0.622379286494E+03   -0.82781E-04   -0.29012E-04 16320   0.161E-01    0.639E-02
DAV:  19    -0.622379300369E+03   -0.13875E-04   -0.70851E-05 15525   0.120E-01    0.151E-02
DAV:  20    -0.622379296786E+03    0.35835E-05   -0.13015E-05 10530   0.408E-02    0.108E-02
DAV:  21    -0.622379284380E+03    0.12405E-04   -0.13134E-05 10110   0.348E-02    0.573E-03
DAV:  22    -0.622379282220E+03    0.21608E-05   -0.19433E-06  7320   0.194E-02    0.276E-03
DAV:  23    -0.622379280630E+03    0.15897E-05   -0.10773E-06  6825   0.209E-02    0.237E-03
DAV:  24    -0.622379279753E+03    0.87727E-06   -0.66818E-07  6600   0.158E-02
   1 F= -.62237928E+03 E0= -.62237928E+03  d E =-.231372E-74  mag=    40.0000
```

```
  FREE ENERGIE OF THE ION-ELECTRON SYSTEM (eV)
  ---------------------------------------------------
  free  energy   TOTEN  =      -622.37927975 eV

  energy  without entropy=     -622.37927975  energy(sigma->0) =     -622.37927975
 POSITION                                       TOTAL-FORCE (eV/Angst)
 -----------------------------------------------------------------------------------
      0.81792      6.68902      5.00076         0.004225     -0.008717     -0.002858
     -6.61294      6.68902      4.99092         0.004069     -0.006639      0.001547
     -1.50654      6.76359      8.39407        -0.004828      0.007269     -0.003646
      5.92432      6.76359      8.40391        -0.004206      0.007115     -0.003478
     -1.16223     10.05218      1.69665        -0.009081     -0.004423      0.002161
     -1.16223      3.32587      1.69665        -0.002674     -0.001610      0.003083
      0.47361      3.40044     11.69818        -0.001885     -0.002580     -0.006225
      0.47361     10.12674     11.69818         0.004345      0.008229      0.002056
      2.11248      4.55158      1.31155         0.013146     -0.008945      0.266978
      2.11145     11.27788      1.33152         0.008071      0.003383      0.012133
     -2.80007      8.90104     12.06331        -0.006210     -0.004306     -0.004008
     -2.80007      2.17473     12.06331        -0.005998     -0.003240     -0.008800
     -2.45576      7.91473      5.36590        -0.006507      0.002681     -0.011590
      4.97510      7.91473      5.37574        -0.008150      0.001589     -0.011593
      1.76714      5.53788      8.02894         0.007723     -0.002673      0.001794
     -5.66372      5.53788      8.01910         0.007007     -0.002146      0.006381
      4.06622      4.57297      2.58380        -0.065922      0.002061     -0.053271
     -3.36463      4.57297      2.57396        -0.002466      0.004958     -0.000822
     -4.75484      8.87965     10.81104        -0.001729     -0.003450     -0.000334
      2.67601      8.87965     10.82088         0.000347     -0.005645     -0.000420
     -4.41053      7.93612      4.11362         0.000705      0.004894      0.000233
      3.02032      7.93612      4.12346         0.002314      0.005408      0.000981
      3.72191      5.51649      9.28121         0.000467     -0.005236      0.001838
     -3.70894      5.51649      9.27137        -0.000149     -0.005124      0.000897
      0.32710      5.57667      2.50659         0.050750     -0.037704     -0.046596
      0.32710     12.30298      2.50659         0.001547     -0.005032     -0.004697
     -1.01572      7.87594     10.88824         0.001412      0.004327      0.003443
     -1.01572      1.14963     10.88824        -0.000166      0.005570      0.004513
     -0.67141      8.93983      4.19083        -0.000290     -0.005416      0.005154
     -0.67141      2.21352      4.19083         0.000415     -0.005073      0.003965
     -0.01721      4.51279      9.20401        -0.001316      0.003647     -0.000575
     -0.01721     11.23909      9.20401        -0.000670      0.004524     -0.003155
      2.02105      4.52184      5.94878        -0.005822      0.003762      0.005358
      2.02105     11.24815      5.94878        -0.005841      0.002812      0.002855
     -2.70967      8.93077      7.44605         0.005856     -0.002313     -0.000168
     -2.70967      2.20447      7.44605         0.005888     -0.002151     -0.000028
     -2.36536      7.88499      0.74864         0.005748      0.003240     -0.005506
      5.06550      7.88499      0.75848         0.005716      0.001934     -0.002584
      1.67674      5.56762     12.64620         0.014369      0.068947     -0.140843
     -5.75412      5.56762     12.63636        -0.005738     -0.002328      0.000292
      1.35403      2.35664      0.87895        -0.009367     -0.020802     -0.016017
      1.35403      9.08294      0.87895        -0.004985     -0.000406     -0.001243
     -2.04265     11.09598     12.51589         0.003989     -0.000173     -0.000291
     -2.04265      4.36967     12.51589         0.005634      0.000606      0.000212
      5.73252      5.71979      5.82831         0.004532      0.000303      0.001271
     -1.69834      5.71979      5.81847         0.004372      0.000415      0.001537
     -6.42114      7.73282      7.56652        -0.004284     -0.000734     -0.000157
      1.00972      7.73282      7.57636        -0.004362     -0.000807      0.000223
 -----------------------------------------------------------------------------------
    total drift:                                0.000419      0.000583     -0.002092
```

## Frequencies at the wave vectors that the supercell holds, in THz

(0.500, 0.500, 0.000): 1.09 1.09 1.10 1.10 1.21 1.21 1.33 1.33 1.36 1.36 1.48 1.48 1.50 1.50 1.56 1.56 1.73 1.73 1.83 1.83 1.90 1.90 2.07 2.07 2.17 2.17 2.25 2.25 2.35 2.35 2.54 2.54 2.62 2.62 2.66 2.66 2.89 2.89 2.95 2.95 3.11 3.11 3.20 3.20 5.08 5.08 5.14 5.14 5.96 5.96 6.00 6.00 6.21 6.21 6.40 6.40 6.85 6.85 7.39 7.39 8.37 8.37 8.59 8.59 8.74 8.74 9.23 9.23 9.36 9.36 9.40 9.40

Further known sources of error: the PAW files or their frozen cores; the phonons' missing dipole–dipole term.
